# A comparison of methods: Hg2Ge3Ru3Pb4F44 (part 2 of 2)

The nominal charges in Hg2Ge3Ru3Pb4F44 are Hg +2, Ge +4, Ru +4, Pb +4 and F -1.

VASP's OUTCAR for HgGeF6, relaxed in r2SCAN+D4
  FREE ENERGIE OF THE ION-ELECTRON SYSTEM (eV)
  ---------------------------------------------------
  free  energy   TOTEN  =      -100.34840016 eV
  energy  without entropy=     -100.34840016  energy(sigma->0) =     -100.34840016
  Edisp (eV):   -0.41802
  in kB      -3.92056    -3.92056    -4.21434    -0.00004    -0.00000     0.00000
  external pressure =       -4.02 kB  Pullay stress =        0.00 kB
 VOLUME and BASIS-vectors are now :
 -----------------------------------------------------------------------------
  energy-cutoff  :      600.00
  volume of cell :      105.36
      direct lattice vectors                 reciprocal lattice vectors
    -2.534501702  4.389885720  0.000000000    -0.197277437  0.113898181  0.070402614
     2.534501702  4.389885720  0.000000000     0.197277437  0.113898181  0.070402614
     0.000000000  2.926590480 -4.734672690     0.000000000  0.000000000 -0.211207842
  length of vectors
     5.069003405  5.069003405  5.566152829     0.238427580  0.238427580  0.211207842

VASP's OUTCAR for GePbF6, relaxed in r2SCAN+D3(BJ)
  FREE ENERGIE OF THE ION-ELECTRON SYSTEM (eV)
  ---------------------------------------------------
  free  energy   TOTEN  =      -110.48529725 eV
  energy  without entropy=     -110.48529725  energy(sigma->0) =     -110.48529725
 Edisp (eV)   -0.49220
  in kB      -4.06673    -4.06673    -4.15638    -0.00002     0.00000    -0.00000
  external pressure =       -4.10 kB  Pullay stress =        0.00 kB
 VOLUME and BASIS-vectors are now :
 -----------------------------------------------------------------------------
  energy-cutoff  :      600.00
  volume of cell :       99.49
      direct lattice vectors                 reciprocal lattice vectors
     3.546592936  2.047626386  2.283407876     0.140980374  0.081395057  0.145980636
    -3.546592936  2.047626386  2.283407876    -0.140980374  0.081395057  0.145980636
     0.000000000 -4.095252772  2.283407876    -0.000000000 -0.162790114  0.145980636
  length of vectors
     4.688821472  4.688821472  4.688821472     0.218657191  0.218657191  0.218657191

VASP's OUTCAR for GePbF6, relaxed in r2SCAN+D4
  FREE ENERGIE OF THE ION-ELECTRON SYSTEM (eV)
  ---------------------------------------------------
  free  energy   TOTEN  =      -110.48894099 eV
  energy  without entropy=     -110.48894099  energy(sigma->0) =     -110.48894099
  Edisp (eV):   -0.49517
  in kB      -3.40440    -3.40440    -4.06768    -0.00002     0.00000     0.00000
  external pressure =       -3.63 kB  Pullay stress =        0.00 kB
 VOLUME and BASIS-vectors are now :
 -----------------------------------------------------------------------------
  energy-cutoff  :      600.00
  volume of cell :       99.74
      direct lattice vectors                 reciprocal lattice vectors
     3.547202167  2.047978126  2.288310660     0.140956161  0.081381078  0.145667867
    -3.547202167  2.047978126  2.288310660    -0.140956161  0.081381078  0.145667867
     0.000000000 -4.095956252  2.288310660    -0.000000000 -0.162762155  0.145667867
  length of vectors
     4.691825157  4.691825157  4.691825157     0.218427669  0.218427669  0.218427669

VASP's OUTCAR for PbF4, relaxed in r2SCAN+D3(BJ)
  FREE ENERGIE OF THE ION-ELECTRON SYSTEM (eV)
  ---------------------------------------------------
  free  energy   TOTEN  =       -78.84823741 eV
  energy  without entropy=      -78.84823741  energy(sigma->0) =      -78.84823741
 Edisp (eV)   -0.25964
  in kB      -3.08303    -3.08303    -2.92065    -0.00000     0.00000    -0.00000
  external pressure =       -3.03 kB  Pullay stress =        0.00 kB
 VOLUME and BASIS-vectors are now :
 -----------------------------------------------------------------------------
  energy-cutoff  :      600.00
  volume of cell :       72.20
      direct lattice vectors                 reciprocal lattice vectors
    -4.290659429  0.000000000 -0.000000000    -0.233064408  0.000000000 -0.127490241
     0.000000000  4.290659429  0.000000000     0.000000000  0.233064408 -0.127490241
     2.145329714 -2.145329714 -3.921868810     0.000000000  0.000000000 -0.254980482
  length of vectors
     4.290659429  4.290659429  4.958420528     0.265655378  0.265655378  0.254980482

VASP's OUTCAR for PbF4, relaxed in r2SCAN+D4
  FREE ENERGIE OF THE ION-ELECTRON SYSTEM (eV)
  ---------------------------------------------------
  free  energy   TOTEN  =       -78.84111820 eV
  energy  without entropy=      -78.84111820  energy(sigma->0) =      -78.84111820
  Edisp (eV):   -0.25225
  in kB      -3.01879    -3.01879    -2.80721     0.00000     0.00000    -0.00000
  external pressure =       -2.95 kB  Pullay stress =        0.00 kB
 VOLUME and BASIS-vectors are now :
 -----------------------------------------------------------------------------
  energy-cutoff  :      600.00
  volume of cell :       72.29
      direct lattice vectors                 reciprocal lattice vectors
    -4.291388963  0.000000000 -0.000000000    -0.233024787  0.000000000 -0.127368069
     0.000000000  4.291388963 -0.000000000     0.000000000  0.233024787 -0.127368069
     2.145694481 -2.145694481 -3.925630693     0.000000000 -0.000000000 -0.254736138
  length of vectors
     4.291388963  4.291388963  4.961711998     0.265562001  0.265562001  0.254736138

VASP's OUTCAR for GeF4, relaxed in r2SCAN+D3(BJ)
  FREE ENERGIE OF THE ION-ELECTRON SYSTEM (eV)
  ---------------------------------------------------
  free  energy   TOTEN  =       -38.99987816 eV
  energy  without entropy=      -38.99987816  energy(sigma->0) =      -38.99987816
 Edisp (eV)   -0.17396
  in kB      -3.11755    -3.11755    -3.11755    -0.00000    -0.00000    -0.00000
  external pressure =       -3.12 kB  Pullay stress =        0.00 kB
 VOLUME and BASIS-vectors are now :
 -----------------------------------------------------------------------------
  energy-cutoff  :      600.00
  volume of cell :       75.45
      direct lattice vectors                 reciprocal lattice vectors
    -2.661964569  2.661964569  2.661964569    -0.000000000  0.187831200  0.187831200
     2.661964569 -2.661964569  2.661964569     0.187831200 -0.000000000  0.187831200
     2.661964569  2.661964569 -2.661964569     0.187831200  0.187831200 -0.000000000
  length of vectors
     4.610657881  4.610657881  4.610657881     0.265633431  0.265633431  0.265633431

VASP's OUTCAR for GeF4, relaxed in r2SCAN+D4
  FREE ENERGIE OF THE ION-ELECTRON SYSTEM (eV)
  ---------------------------------------------------
  free  energy   TOTEN  =       -39.02904276 eV
  energy  without entropy=      -39.02904276  energy(sigma->0) =      -39.02904276
  Edisp (eV):   -0.20384
  in kB      -3.25942    -3.25942    -3.25942    -0.00000    -0.00000    -0.00000
  external pressure =       -3.26 kB  Pullay stress =        0.00 kB
 VOLUME and BASIS-vectors are now :
 -----------------------------------------------------------------------------
  energy-cutoff  :      600.00
  volume of cell :       75.24
      direct lattice vectors                 reciprocal lattice vectors
    -2.659468428  2.659468428  2.659468428    -0.000000000  0.188007496  0.188007496
     2.659468428 -2.659468428  2.659468428     0.188007496 -0.000000000  0.188007496
     2.659468428  2.659468428 -2.659468428     0.188007496  0.188007496 -0.000000000
  length of vectors
     4.606334439  4.606334439  4.606334439     0.265882751  0.265882751  0.265882751

VASP's OUTCAR for GeF4, relaxed in r2SCAN+rVV10
  FREE ENERGIE OF THE ION-ELECTRON SYSTEM (eV)
  ---------------------------------------------------
  free  energy   TOTEN  =       -37.3098660097 eV
  energy  without entropy=      -37.3098660097  energy(sigma->0) =      -37.30986601
  in kB       -4.1979174     -4.1979174     -4.1979174      0.0000000     -0.0000000      0.0000000
  external PRESSURE =      -4.1979174 kB  Pullay stress =       0.0000000 kB
 VOLUME and BASIS-vectors are now :
 -----------------------------------------------------------------------------
  energy-cutoff  :      600.00
  volume of cell :       73.28
      direct lattice vectors                 reciprocal lattice vectors
    -2.636152295  2.636152295  2.636152295     0.000000000  0.189670377  0.189670377
     2.636152295 -2.636152295  2.636152295     0.189670377 -0.000000000  0.189670377
     2.636152295  2.636152295 -2.636152295     0.189670377  0.189670377 -0.000000000
  length of vectors
     4.565949711  4.565949711  4.565949711     0.268234420  0.268234420  0.268234420

VASP's OUTCAR for GeF4 gas, relaxed in r2SCAN+D3(BJ)
  FREE ENERGIE OF THE ION-ELECTRON SYSTEM (eV)
  ---------------------------------------------------
  free  energy   TOTEN  =       -38.51884802 eV
  energy  without entropy=      -38.51884802  energy(sigma->0) =      -38.51884802
 Edisp (eV)   -0.01618
  in kB      -0.05608    -0.02418    -0.08327    -0.00345     0.00299    -0.00440
  external pressure =       -0.05 kB  Pullay stress =        0.00 kB
 VOLUME and BASIS-vectors are now :
 -----------------------------------------------------------------------------
  energy-cutoff  :      600.00
  volume of cell :     2654.91
      direct lattice vectors                 reciprocal lattice vectors
    13.476560000  0.000000000  0.000000000     0.074202912 -0.000000000 -0.000000000
     0.000000000 13.906060000  0.000000000     0.000000000  0.071911095 -0.000000000
     0.000000000  0.000000000 14.166630000     0.000000000  0.000000000  0.070588418
  length of vectors
    13.476560000 13.906060000 14.166630000     0.074202912  0.071911095  0.070588418

VASP's OUTCAR for GeF4 gas, relaxed in r2SCAN+D4
  FREE ENERGIE OF THE ION-ELECTRON SYSTEM (eV)
  ---------------------------------------------------
  free  energy   TOTEN  =       -38.52237068 eV
  energy  without entropy=      -38.52237068  energy(sigma->0) =      -38.52237068
  Edisp (eV):   -0.01971
  in kB      -0.05633    -0.02465    -0.08363    -0.00342     0.00299    -0.00435
  external pressure =       -0.05 kB  Pullay stress =        0.00 kB
 VOLUME and BASIS-vectors are now :
 -----------------------------------------------------------------------------
  energy-cutoff  :      600.00
  volume of cell :     2654.91
      direct lattice vectors                 reciprocal lattice vectors
    13.476560000  0.000000000  0.000000000     0.074202912 -0.000000000 -0.000000000
     0.000000000 13.906060000  0.000000000     0.000000000  0.071911095 -0.000000000
     0.000000000  0.000000000 14.166630000     0.000000000  0.000000000  0.070588418
  length of vectors
    13.476560000 13.906060000 14.166630000     0.074202912  0.071911095  0.070588418

VASP's OUTCAR for GeF4 gas, relaxed in r2SCAN+rVV10
  FREE ENERGIE OF THE ION-ELECTRON SYSTEM (eV)
  ---------------------------------------------------
  free  energy   TOTEN  =       -36.7428742970 eV
  energy  without entropy=      -36.7428742970  energy(sigma->0) =      -36.74287430
  in kB       -0.0693258     -0.0381868     -0.0937048     -0.0033999      0.0007220      0.0008051
  external PRESSURE =      -0.0670725 kB  Pullay stress =       0.0000000 kB
 VOLUME and BASIS-vectors are now :
 -----------------------------------------------------------------------------
  energy-cutoff  :      600.00
  volume of cell :     2654.91
      direct lattice vectors                 reciprocal lattice vectors
    13.476560000  0.000000000  0.000000000     0.074202912 -0.000000000 -0.000000000
     0.000000000 13.906060000  0.000000000     0.000000000  0.071911095 -0.000000000
     0.000000000  0.000000000 14.166630000     0.000000000  0.000000000  0.070588418
  length of vectors
    13.476560000 13.906060000 14.166630000     0.074202912  0.071911095  0.070588418

VASP's OUTCAR for HgPbF6, relaxed in r2SCAN+D3(BJ)
  FREE ENERGIE OF THE ION-ELECTRON SYSTEM (eV)
  ---------------------------------------------------
  free  energy   TOTEN  =      -139.53936136 eV
  energy  without entropy=     -139.53936136  energy(sigma->0) =     -139.53936136
 Edisp (eV)   -0.45092
  in kB      -2.95911    -2.95911    -3.01122     0.00011     0.00000     0.00000
  external pressure =       -2.98 kB  Pullay stress =        0.00 kB
 VOLUME and BASIS-vectors are now :
 -----------------------------------------------------------------------------
  energy-cutoff  :      600.00
  volume of cell :      124.56
      direct lattice vectors                 reciprocal lattice vectors
    -5.222436982  0.000000000  0.000000000    -0.191481487 -0.110551888  0.126418702
     2.611218491 -4.522763096  0.000000000     0.000000000 -0.221103776  0.063209351
     2.611218491  1.507587699  5.273481343     0.000000000  0.000000000  0.189628053
  length of vectors
     5.222436982  5.222436982  6.074610123     0.254693086  0.229961523  0.189628053

VASP's OUTCAR for HgPbF6, relaxed in r2SCAN+D4
  FREE ENERGIE OF THE ION-ELECTRON SYSTEM (eV)
  ---------------------------------------------------
  free  energy   TOTEN  =      -139.50412628 eV
  energy  without entropy=     -139.50412628  energy(sigma->0) =     -139.50412628
  Edisp (eV):   -0.41433
  in kB      -2.87051    -2.87051    -2.98425     0.00010     0.00000     0.00000
  external pressure =       -2.91 kB  Pullay stress =        0.00 kB
 VOLUME and BASIS-vectors are now :
 -----------------------------------------------------------------------------
  energy-cutoff  :      600.00
  volume of cell :      124.94
      direct lattice vectors                 reciprocal lattice vectors
    -5.229486135  0.000000000  0.000000000    -0.191223377 -0.110402868  0.126377235
     2.614743067 -4.528867841  0.000000000     0.000000000 -0.220805737  0.063188618
     2.614743067  1.509622614  5.275211674     0.000000000  0.000000000  0.189565853
  length of vectors
     5.229486135  5.229486135  6.078132933     0.254413795  0.229669273  0.189565853

VASP's OUTCAR for HgPbF6, relaxed in r2SCAN+rVV10
  FREE ENERGIE OF THE ION-ELECTRON SYSTEM (eV)
  ---------------------------------------------------
  free  energy   TOTEN  =      -136.4047064302 eV
  energy  without entropy=     -136.4047064302  energy(sigma->0) =     -136.40470643
  in kB       -2.7031104     -2.7031104     -2.7174104     -0.0002129     -0.0000000      0.0000000
  external PRESSURE =      -2.7078770 kB  Pullay stress =       0.0000000 kB
 VOLUME and BASIS-vectors are now :
 -----------------------------------------------------------------------------
  energy-cutoff  :      600.00
  volume of cell :      122.24
      direct lattice vectors                 reciprocal lattice vectors
    -5.173512686  0.000000000  0.000000000    -0.193292268 -0.111597343  0.126413040
     2.586756343 -4.480393413 -0.000000000     0.000000000 -0.223194686  0.063206520
     2.586756343  1.493464471  5.273717532     0.000000000 -0.000000000  0.189619560
  length of vectors
     5.173512686  5.173512686  6.060844918     0.256507553  0.231971834  0.189619560

VASP's OUTCAR for PbF3, relaxed in r2SCAN+D3(BJ)
  FREE ENERGIE OF THE ION-ELECTRON SYSTEM (eV)
  ---------------------------------------------------
  free  energy   TOTEN  =      -299.08234463 eV
  energy  without entropy=     -299.08234463  energy(sigma->0) =     -299.08234463
 Edisp (eV)   -0.96722
  in kB      -2.94675    -2.95039    -2.69713     0.00150     0.09837     0.09378
  external pressure =       -2.86 kB  Pullay stress =        0.00 kB
 VOLUME and BASIS-vectors are now :
 -----------------------------------------------------------------------------
  energy-cutoff  :      600.00
  volume of cell :      243.85
      direct lattice vectors                 reciprocal lattice vectors
     5.242241443  0.000120086  0.000352316     0.190758291 -0.000124179 -0.002852477
     0.003409620  5.241154214 -0.000149602    -0.000004218  0.190797606 -0.002270640
     0.132783603  0.105625339  8.875253520    -0.000007573  0.000003221  0.112672913
  length of vectors
     5.242241456  5.241155325  8.876875196     0.190779658  0.190811116  0.112672913

VASP's OUTCAR for PbF3, relaxed in r2SCAN+D4
  FREE ENERGIE OF THE ION-ELECTRON SYSTEM (eV)
  ---------------------------------------------------
  free  energy   TOTEN  =      -299.05439693 eV
  energy  without entropy=     -299.05439693  energy(sigma->0) =     -299.05439693
  Edisp (eV):   -0.93652
  in kB      -3.11829    -3.11124    -2.70597     0.01705     0.07046     0.05658
  external pressure =       -2.98 kB  Pullay stress =        0.00 kB
 VOLUME and BASIS-vectors are now :
 -----------------------------------------------------------------------------
  energy-cutoff  :      600.00
  volume of cell :      244.78
      direct lattice vectors                 reciprocal lattice vectors
     5.244226471 -0.000374070 -0.002034248     0.190684814 -0.000107626 -0.002757823
     0.002916694  5.243603464 -0.002965730     0.000012764  0.190707317 -0.002162160
     0.128795325  0.100911615  8.901388378     0.000043582  0.000063515  0.112340675
  length of vectors
     5.244226879  5.243605113  8.902892027     0.190704786  0.190719574  0.112340701

VASP's OUTCAR for PbF3, relaxed in r2SCAN+rVV10
  FREE ENERGIE OF THE ION-ELECTRON SYSTEM (eV)
  ---------------------------------------------------
  free  energy   TOTEN  =      -293.0582991448 eV
  energy  without entropy=     -293.0582991448  energy(sigma->0) =     -293.05829914
  in kB       -2.2208311     -2.2890430     -2.5194941     -0.0713131      0.1236949     -0.1217134
  external PRESSURE =      -2.3431227 kB  Pullay stress =       0.0000000 kB
 VOLUME and BASIS-vectors are now :
 -----------------------------------------------------------------------------
  energy-cutoff  :      600.00
  volume of cell :      240.32
      direct lattice vectors                 reciprocal lattice vectors
     5.221662554  0.000506398  0.010690230     0.191514947 -0.000099043 -0.002467518
     0.002761004  5.221835740  0.004696398    -0.000014232  0.191505449 -0.002119960
     0.113613842  0.097580874  8.814153292    -0.000232271 -0.000101919  0.113458015
  length of vectors
     5.221673522  5.221838582  8.815425593     0.191530868  0.191517183  0.113458298

VASP's OUTCAR for HgF2 gas, relaxed in r2SCAN+D3(BJ)
  FREE ENERGIE OF THE ION-ELECTRON SYSTEM (eV)
  ---------------------------------------------------
  free  energy   TOTEN  =       -59.04268576 eV
  energy  without entropy=      -59.04268576  energy(sigma->0) =      -59.04268576
 Edisp (eV)   -0.00736
  in kB      -0.01498    -0.02194    -0.01642    -0.00864    -0.00933     0.00930
  external pressure =       -0.02 kB  Pullay stress =        0.00 kB
 VOLUME and BASIS-vectors are now :
 -----------------------------------------------------------------------------
  energy-cutoff  :      600.00
  volume of cell :     2452.39
      direct lattice vectors                 reciprocal lattice vectors
    13.196160000  0.000000000  0.000000000     0.075779621 -0.000000000 -0.000000000
     0.000000000 13.463490000  0.000000000     0.000000000  0.074274947 -0.000000000
     0.000000000  0.000000000 13.803350000     0.000000000 -0.000000000  0.072446182
  length of vectors
    13.196160000 13.463490000 13.803350000     0.075779621  0.074274947  0.072446182

VASP's OUTCAR for HgF2 gas, relaxed in r2SCAN+D4
  FREE ENERGIE OF THE ION-ELECTRON SYSTEM (eV)
  ---------------------------------------------------
  free  energy   TOTEN  =       -59.04307579 eV
  energy  without entropy=      -59.04307579  energy(sigma->0) =      -59.04307579
  Edisp (eV):   -0.00775
  in kB      -0.01516    -0.02203    -0.01666    -0.00848    -0.00916     0.00910
  external pressure =       -0.02 kB  Pullay stress =        0.00 kB
 VOLUME and BASIS-vectors are now :
 -----------------------------------------------------------------------------
  energy-cutoff  :      600.00
  volume of cell :     2452.39
      direct lattice vectors                 reciprocal lattice vectors
    13.196160000  0.000000000  0.000000000     0.075779621 -0.000000000 -0.000000000
     0.000000000 13.463490000  0.000000000     0.000000000  0.074274947 -0.000000000
     0.000000000  0.000000000 13.803350000     0.000000000 -0.000000000  0.072446182
  length of vectors
    13.196160000 13.463490000 13.803350000     0.075779621  0.074274947  0.072446182

VASP's OUTCAR for HgF2 gas, relaxed in r2SCAN+rVV10
  FREE ENERGIE OF THE ION-ELECTRON SYSTEM (eV)
  ---------------------------------------------------
  free  energy   TOTEN  =       -57.6058593300 eV
  energy  without entropy=      -57.6058593300  energy(sigma->0) =      -57.60585933
  in kB       -0.0294129     -0.0326482     -0.0354547      0.0033123      0.0043116     -0.0067692
  external PRESSURE =      -0.0325052 kB  Pullay stress =       0.0000000 kB
 VOLUME and BASIS-vectors are now :
 -----------------------------------------------------------------------------
  energy-cutoff  :      600.00
  volume of cell :     2452.39
      direct lattice vectors                 reciprocal lattice vectors
    13.196160000 -0.000000000  0.000000000     0.075779621 -0.000000000 -0.000000000
     0.000000000 13.463490000 -0.000000000     0.000000000  0.074274947  0.000000000
     0.000000000 -0.000000000 13.803350000    -0.000000000  0.000000000  0.072446182
  length of vectors
    13.196160000 13.463490000 13.803350000     0.075779621  0.074274947  0.072446182
